# A shear to the peak of the stress for S10: BeCr2Pt2F12

Its self-consistent runs, the preliminary ones and those for corrections included. Energies and band edges depend on the cutoff and k-points, and different programs and functionals share no zero
| Program | Functional | Cutoff (eV) | Cell | Å³/atom | k-points | Energy (eV) | Pressure (GPa) | Largest force (eV/Å) |
| --- | --- | --- | --- | --- | --- | --- | --- | --- |
| Our DFT code | r2scan+rvv10 (spin) | 500 | Be2Pt4Cr4F24 | 11.852 | 13 | −83288.85853 | −0.428 | 0.1286 |
| Our DFT code | r2scan+rvv10 (spin) | 500 | Be2Pt4Cr4F24 | 11.839 | 26 | −83288.86844 | −0.001 | 0.0131 |
| Our DFT code | r2scan+rvv10 (spin) | 500 | Be2Pt4Cr4F24 | 11.839 | 68 | −83288.86841 | −0.001 | 0.0130 |
| Our DFT code | r2scan+rvv10 (spin) | 500 | Be2Pt4Cr4F24 | 11.839 | 50 | −83288.86843 | −0.001 | 0.0131 |
| Our DFT code | r2scan+rvv10 (spin) | 500 | Be2Pt4Cr4F24 | 11.839 | 42 | −83288.86431 | 0.112 | 0.0018 |
| Our DFT code | r2scan+rvv10 (spin) | 500 | Be2Pt4Cr4F24 | 11.958 | 42 | −83288.85279 | −0.613 | 0.0009 |
| Our DFT code | r2scan+rvv10 (spin) | 500 | Be2Pt4Cr4F24 | 11.958 | 42 | −83288.85039 | −0.682 | 0.0018 |
| Our DFT code | r2scan+rvv10 (spin) | 500 | Be2Pt4Cr4F24 | 11.958 | 42 | −83288.85181 | −0.689 | 0.0010 |
| Our DFT code | r2scan+rvv10 (spin) | 500 | Be2Pt4Cr4F24 | 11.839 | 42 | −83288.85529 | 0.177 | 0.0008 |
| Our DFT code | r2scan+rvv10 (spin) | 500 | Be2Pt4Cr4F24 | 11.839 | 42 | −83288.86350 | 0.176 | 0.0015 |
| Our DFT code | r2scan+rvv10 (spin) | 500 | Be2Pt4Cr4F24 | 11.860 | 42 | −83288.86590 | −0.001 | 0.0011 |
| Our DFT code | r2scan+rvv10 (spin) | 500 | Be2Pt4Cr4F24 | 11.922 | 42 | −83288.83441 | −0.267 | 0.0016 |
| Our DFT code | r2scan+rvv10 (spin) | 500 | Be2Pt4Cr4F24 | 11.886 | 42 | −83288.83722 | −0.013 | 0.0009 |
| Our DFT code | r2scan+rvv10 (spin) | 500 | Be2Pt4Cr4F24 | 11.885 | 42 | −83288.83734 | −0.002 | 0.0012 |
| Our DFT code | r2scan+rvv10 (spin) | 500 | Be2Pt4Cr4F24 | 11.881 | 42 | −83288.85896 | −0.038 | 0.0019 |
| Our DFT code | r2scan+rvv10 (spin) | 500 | Be2Pt4Cr4F24 | 11.876 | 42 | −83288.85906 | −0.002 | 0.0008 |
| Our DFT code | r2scan+rvv10 (spin) | 500 | Be2Pt4Cr4F24 | 11.892 | 42 | −83288.84927 | −0.054 | 0.0004 |
| Our DFT code | r2scan+rvv10 (spin) | 500 | Be2Pt4Cr4F24 | 11.885 | 42 | −83288.84938 | 0.002 | 0.0009 |
| Our DFT code | r2scan+rvv10 (spin) | 500 | Be2Pt4Cr4F24 | 11.893 | 42 | −83288.83724 | −0.059 | 0.0012 |
| Our DFT code | r2scan+rvv10 (spin) | 500 | Be2Pt4Cr4F24 | 11.884 | 42 | −83288.83732 | −0.000 | 0.0019 |
| Our DFT code | r2scan+rvv10 (spin) | 500 | Be2Pt4Cr4F24 | 11.884 | 42 | −83288.82258 | −0.073 | 0.0006 |
| Our DFT code | r2scan+rvv10 (spin) | 500 | Be2Pt4Cr4F24 | 11.873 | 42 | −83288.82271 | 0.005 | 0.0011 |
| Our DFT code | r2scan+rvv10 (spin) | 500 | Be2Pt4Cr4F24 | 11.874 | 42 | −83288.82270 | −0.001 | 0.0007 |
| Our DFT code | r2scan+rvv10 (spin) | 500 | Be2Pt4Cr4F24 | 11.864 | 42 | −83288.80393 | −0.050 | 0.0007 |
| Our DFT code | r2scan+rvv10 (spin) | 500 | Be2Pt4Cr4F24 | 11.858 | 42 | −83288.80402 | −0.004 | 0.0027 |
| Our DFT code | r2scan+rvv10 (spin) | 500 | Be2Pt4Cr4F24 | 11.842 | 42 | −83288.77935 | −0.039 | 0.0015 |
| Our DFT code | r2scan+rvv10 (spin) | 500 | Be2Pt4Cr4F24 | 11.837 | 42 | −83288.77937 | −0.003 | 0.0014 |
| Our DFT code | r2scan+rvv10 (spin) | 500 | Be2Pt4Cr4F24 | 11.815 | 42 | −83288.74697 | −0.007 | 0.0015 |
| Our DFT code | r2scan+rvv10 (spin) | 500 | Be2Pt4Cr4F24 | 11.815 | 42 | −83288.74698 | 0.002 | 0.0011 |
| Our DFT code | r2scan+rvv10 (spin) | 500 | Be2Pt4Cr4F24 | 11.793 | 42 | −83288.70526 | 0.005 | 0.0015 |
| Our DFT code | r2scan+rvv10 (spin) | 500 | Be2Pt4Cr4F24 | 11.793 | 82 | −83288.70530 | 0.005 | 0.0016 |
| Our DFT code | r2scan+rvv10 (spin) | 500 | Be2Pt4Cr4F24 | 11.794 | 82 | −83288.70528 | −0.001 | 0.0015 |
| Our DFT code | r2scan+rvv10 (spin) | 500 | Be2Pt4Cr4F24 | 11.774 | 82 | −83288.65325 | 0.004 | 0.0009 |
| Our DFT code | r2scan+rvv10 (spin) | 500 | Be2Pt4Cr4F24 | 11.775 | 82 | −83288.65322 | −0.001 | 0.0022 |
| Our DFT code | r2scan+rvv10 (spin) | 500 | Be2Pt4Cr4F24 | 11.756 | 82 | −83288.58985 | 0.007 | 0.0003 |
| Our DFT code | r2scan+rvv10 (spin) | 500 | Be2Pt4Cr4F24 | 11.737 | 82 | −83288.51443 | 0.021 | 0.0014 |
| Our DFT code | r2scan+rvv10 (spin) | 500 | Be2Pt4Cr4F24 | 11.741 | 82 | −83288.51416 | −0.003 | 0.0016 |
| Our DFT code | r2scan+rvv10 (spin) | 500 | Be2Pt4Cr4F24 | 11.679 | 82 | −83288.08313 | 0.022 | 0.0005 |
| Our DFT code | r2scan+rvv10 (spin) | 500 | Be2Pt4Cr4F24 | 11.682 | 82 | −83288.08231 | 0.003 | 0.0023 |
| Our DFT code | r2scan+rvv10 (spin) | 500 | Be2Pt4Cr4F24 | 11.624 | 82 | −83287.42517 | 0.069 | 0.0058 |
| Our DFT code | r2scan+rvv10 (spin) | 500 | Be2Pt4Cr4F24 | 11.634 | 82 | −83287.42332 | −0.005 | 0.0073 |
| Our DFT code | r2scan+rvv10 (spin) | 500 | Be2Pt4Cr4F24 | 11.585 | 82 | −83286.52019 | 0.022 | 0.0066 |
| Our DFT code | r2scan+rvv10 (spin) | 500 | Be2Pt4Cr4F24 | 11.537 | 82 | −83285.36396 | 0.067 | 0.0039 |
| Our DFT code | r2scan+rvv10 (spin) | 500 | Be2Pt4Cr4F24 | 11.540 | 82 | −83285.33488 | 0.011 | 0.0077 |
| Our DFT code | r2scan+rvv10 (spin) | 500 | Be2Pt4Cr4F24 | 11.494 | 82 | −83283.89229 | 0.049 | 0.0061 |
| Our DFT code | r2scan+rvv10 (spin) | 500 | Be2Pt4Cr4F24 | 11.495 | 82 | −83284.07732 | −0.148 | 0.0055 |
| Our DFT code | r2scan+rvv10 (spin) | 500 | Be2Pt4Cr4F24 | 11.485 | 82 | −83284.04851 | −0.200 | 0.0050 |
| Our DFT code | r2scan+rvv10 (spin) | 500 | Be2Pt4Cr4F24 | 11.482 | 82 | −83284.07766 | −0.115 | 0.0103 |
| Our DFT code | r2scan+rvv10 (spin) | 500 | Be2Pt4Cr4F24 | 11.475 | 82 | −83284.09500 | −0.038 | 0.0071 |
| Our DFT code | r2scan+rvv10 (spin) | 500 | Be2Pt4Cr4F24 | 11.469 | 82 | −83284.10242 | 0.002 | 0.0130 |
| Our DFT code | r2scan+rvv10 (spin) | 500 | Be2Pt4Cr4F24 | 11.395 | 82 | −83285.39948 | 0.873 | 0.0102 |
| Our DFT code | r2scan+rvv10 (spin) | 500 | Be2Pt4Cr4F24 | 11.446 | 82 | −83285.95473 | 0.459 | 0.0057 |
| Our DFT code | r2scan+rvv10 (spin) | 500 | Be2Pt4Cr4F24 | 11.449 | 82 | −83286.33860 | 0.371 | 0.0040 |
| Our DFT code | r2scan+rvv10 (spin) | 500 | Be2Pt4Cr4F24 | 11.455 | 82 | −83286.61253 | 0.255 | 0.0060 |
| Our DFT code | r2scan+rvv10 (spin) | 500 | Be2Pt4Cr4F24 | 11.468 | 82 | −83286.77862 | 0.080 | 0.0085 |
| Our DFT code | r2scan+rvv10 (spin) | 500 | Be2Pt4Cr4F24 | 11.473 | 82 | −83286.82694 | −0.034 | 0.0030 |
| Our DFT code | r2scan+rvv10 (spin) | 500 | Be2Pt4Cr4F24 | 11.469 | 82 | −83286.82794 | 0.007 | 0.0080 |
| Our DFT code | r2scan+rvv10 (spin) | 500 | Be2Pt4Cr4F24 | 11.505 | 82 | −83284.63910 | 0.109 | 0.0100 |
| Our DFT code | r2scan+rvv10 (spin) | 500 | Be2Pt4Cr4F24 | 11.517 | 82 | −83284.63676 | 0.004 | 0.0098 |
| Our DFT code | r2scan+rvv10 (spin) | 500 | Be2Pt4Cr4F24 | 11.432 | 82 | −83283.27438 | 0.076 | 0.0066 |
| Our DFT code | r2scan+rvv10 (spin) | 500 | Be2Pt4Cr4F24 | 11.452 | 82 | −83283.30672 | −0.041 | 0.0054 |
| Our DFT code | r2scan+rvv10 (spin) | 500 | Be2Pt4Cr4F24 | 11.460 | 82 | −83283.71085 | 0.004 | 0.0072 |
| Our DFT code | r2scan+rvv10 (spin) | 500 | Be2Pt4Cr4F24 | 11.444 | 82 | −83285.61867 | 0.960 | 0.0109 |
| Our DFT code | r2scan+rvv10 (spin) | 500 | Be2Pt4Cr4F24 | 11.511 | 82 | −83286.13742 | 0.325 | 0.0100 |
| Our DFT code | r2scan+rvv10 (spin) | 500 | Be2Pt4Cr4F24 | 11.540 | 82 | −83286.50994 | −0.093 | 0.0111 |
| Our DFT code | r2scan+rvv10 (spin) | 500 | Be2Pt4Cr4F24 | 11.520 | 82 | −83286.77130 | −0.110 | 0.0060 |
| Our DFT code | r2scan+rvv10 (spin) | 500 | Be2Pt4Cr4F24 | 11.501 | 82 | −83286.92451 | −0.094 | 0.0092 |
| Our DFT code | r2scan+rvv10 (spin) | 500 | Be2Pt4Cr4F24 | 11.477 | 82 | −83286.97249 | −0.021 | 0.0049 |
